# Ordering by a cluster expansion and Monte Carlo: BaSr2Br3Cl3

DFT here is VASP in r²SCAN+rVV10.

## The cells

The lattice of BaSr2Br3Cl3 (F1), in its primitive cell (Å, degrees and fractional coordinates), with the shared sites' fillings Cl 0.5, Br 0.5; Sr 0.667, Ba 0.333
P2_1/m; a 7.807, b 4.722, c 9.362, α 90.0, β 90.4, γ 90.0
Cl/Br 0.858 0.250 0.074
Cl/Br 0.644 0.750 0.577
Cl/Br 0.356 0.250 0.423
Cl/Br 0.142 0.750 0.926
Cl/Br 0.982 0.250 0.667
Cl/Br 0.521 0.750 0.165
Cl/Br 0.479 0.250 0.835
Cl/Br 0.018 0.750 0.333
Sr/Ba 0.246 0.750 0.612
Sr/Ba 0.754 0.250 0.388
Sr/Ba 0.255 0.250 0.110
Sr/Ba 0.745 0.750 0.890

The last line of VASP's OSZICAR on the fine mesh, in eV for the primitive cell
O6, 36 atoms: 1 F= -.58922697E+03 E0= -.58922697E+03  d E =-.468071E-25
O7, 36 atoms: 1 F= -.58904075E+03 E0= -.58904075E+03  d E =-.438993E-12
O8, 36 atoms: 1 F= -.58900951E+03 E0= -.58900951E+03  d E =-.208592E-24
O10, 36 atoms: 1 F= -.58894234E+03 E0= -.58894234E+03  d E =-.376758E-32
O11, 36 atoms: 1 F= -.58890121E+03 E0= -.58890121E+03  d E =-.225143E-11
O12, 36 atoms: 1 F= -.58886464E+03 E0= -.58886464E+03  d E =-.136057E-24
O13, 36 atoms: 1 F= -.58880892E+03 E0= -.58880892E+03  d E =-.129100E-13
O14, 36 atoms: 1 F= -.58870682E+03 E0= -.58870682E+03  d E =-.350533E-29

Orderings in DFT, in meV per atom from the lowest. Those without an earlier name are named O with their rank
| Ordering | Atoms | Space group | Volume (Å³/atom) | Gap in r²SCAN+rVV10 (eV) | DFT | Predicted with it left out |
| --- | --- | --- | --- | --- | --- | --- |
| F1-1 | 36 | P-1 | 28.38 | 5.029 | 0.00 | 1.75 |
| F1-22 | 36 | P1 | 28.38 | 5.044 | 0.66 | 1.14 |
| F1-100 | 36 | P1 | 28.47 | 5.060 | 7.43 | 7.20 |
| F1-552 | 36 | P1 | 28.60 | 5.078 | 13.77 | 11.96 |
| F1-1030 | 36 | P1 | 28.73 | 5.026 | 22.84 | 20.76 |
| O6 | 36 | P1 | 28.65 | 5.014 | 23.95 | 24.47 |
| O7 | 36 | P1 | 28.73 | 4.957 | 29.12 | 29.57 |
| O8 | 36 | P1 | 28.75 | 5.035 | 29.99 | 30.36 |
| F1-1777 | 36 | P1 | 28.74 | 4.923 | 31.01 | 31.03 |
| O10 | 36 | P1 | 28.82 | 5.082 | 31.85 | 30.96 |
| O11 | 36 | P1 | 29.03 | 5.165 | 33.00 | 34.10 |
| O12 | 36 | P1 | 28.75 | 5.037 | 34.01 | 34.30 |
| O13 | 36 | P1 | 28.97 | 4.895 | 35.56 | 36.80 |
| O14 | 36 | P1 | 28.97 | 5.093 | 38.40 | 38.43 |
| F1-SQS | 36 | P1 | 29.13 | 5.091 | 43.44 | 42.80 |

## The lowest new orderings as DFT relaxed them

O6: a 9.203, b 9.278, c 12.247, α 90.1, β 80.5, γ 89.9
Br 0.342 0.069 0.805
Br 0.315 0.560 0.038
Cl 0.682 0.425 0.965
Cl 0.667 0.938 0.206
Br 0.266 0.665 0.757
Br 0.406 0.166 0.079
Br 0.601 0.829 0.934
Cl 0.738 0.327 0.238
Ba 0.583 0.619 0.171
Sr 0.432 0.381 0.837
Sr 0.761 0.119 0.006
Sr 0.234 0.877 0.000
Cl 0.016 0.072 0.128
Cl 0.991 0.581 0.361
Cl 0.340 0.423 0.303
Br 0.319 0.931 0.522
Br 0.940 0.670 0.091
Cl 0.060 0.177 0.399
Br 0.272 0.839 0.253
Br 0.395 0.330 0.576
Sr 0.243 0.612 0.494
Sr 0.081 0.373 0.180
Sr 0.438 0.126 0.328
Sr 0.924 0.897 0.328
Cl 0.684 0.067 0.458
Cl 0.658 0.561 0.711
Cl 0.012 0.446 0.629
Cl 0.980 0.925 0.872
Cl 0.588 0.661 0.432
Br 0.725 0.173 0.745
Br 0.937 0.826 0.585
Br 0.058 0.332 0.910
Sr 0.907 0.616 0.835
Ba 0.758 0.384 0.497
Ba 0.080 0.129 0.669
Ba 0.580 0.868 0.659
Energy 23.95 meV per atom.

O7: a 9.161, b 9.327, c 12.268, α 90.9, β 80.7, γ 90.0
Cl 0.342 0.056 0.800
Cl 0.326 0.578 0.040
Cl 0.688 0.439 0.961
Br 0.652 0.937 0.196
Br 0.255 0.671 0.766
Br 0.411 0.169 0.067
Br 0.604 0.836 0.921
Br 0.748 0.338 0.227
Sr 0.581 0.618 0.159
Ba 0.417 0.370 0.842
Sr 0.764 0.134 0.997
Sr 0.251 0.877 0.994
Br 0.029 0.081 0.130
Cl 0.006 0.564 0.368
Br 0.351 0.418 0.297
Cl 0.318 0.915 0.536
Br 0.941 0.674 0.090
Cl 0.065 0.159 0.421
Cl 0.270 0.834 0.253
Br 0.390 0.320 0.575
Sr 0.245 0.611 0.505
Sr 0.092 0.398 0.158
Sr 0.398 0.096 0.343
Ba 0.919 0.876 0.334
Cl 0.666 0.063 0.465
Br 0.646 0.577 0.699
Cl 0.010 0.440 0.637
Cl 0.982 0.932 0.878
Br 0.601 0.666 0.417
Cl 0.725 0.167 0.746
Br 0.929 0.827 0.600
Cl 0.059 0.337 0.909
Sr 0.909 0.625 0.832
Ba 0.764 0.371 0.495
Ba 0.082 0.123 0.677
Sr 0.578 0.896 0.665
Energy 29.12 meV per atom.

O8: a 9.156, b 10.373, c 12.272, α 109.6, β 99.2, γ 102.8
Br 0.189 0.070 0.325
Cl 0.037 0.578 0.391
Cl 0.971 0.446 0.613
Cl 0.832 0.929 0.684
Br 0.465 0.681 0.494
Cl 0.810 0.166 0.288
Br 0.177 0.828 0.706
Br 0.562 0.344 0.536
Sr 0.807 0.631 0.545
Ba 0.215 0.393 0.472
Ba 0.794 0.122 0.539
Sr 0.212 0.879 0.467
Cl 0.840 0.062 0.979
Cl 0.682 0.566 0.059
Br 0.620 0.437 0.285
Br 0.486 0.912 0.334
Cl 0.112 0.657 0.129
Br 0.487 0.167 0.965
Cl 0.870 0.839 0.382
Br 0.205 0.321 0.175
Sr 0.428 0.599 0.181
Ba 0.866 0.377 0.127
Sr 0.452 0.110 0.196
Ba 0.878 0.874 0.125
Br 0.510 0.069 0.661
Cl 0.373 0.575 0.737
Cl 0.286 0.424 0.932
Cl 0.156 0.930 0.010
Cl 0.788 0.670 0.818
Br 0.166 0.174 0.638
Br 0.498 0.826 0.027
Br 0.876 0.335 0.847
Sr 0.123 0.623 0.870
Sr 0.543 0.393 0.802
Sr 0.115 0.116 0.877
Sr 0.561 0.869 0.789
Energy 29.99 meV per atom.

O10: a 9.181, b 10.440, c 12.258, α 109.6, β 99.3, γ 103.7
Br 0.944 0.923 0.112
Cl 0.830 0.430 0.174
Br 0.522 0.575 0.137
Cl 0.359 0.076 0.232
Cl 0.858 0.336 0.873
Br 0.887 0.837 0.369
Cl 0.458 0.174 0.976
Br 0.493 0.674 0.467
Ba 0.552 0.380 0.286
Sr 0.796 0.593 0.019
Ba 0.541 0.889 0.300
Sr 0.773 0.117 0.033
Cl 0.294 0.933 0.445
Cl 0.166 0.437 0.510
Cl 0.846 0.573 0.489
Cl 0.699 0.067 0.574
Br 0.173 0.335 0.200
Br 0.198 0.831 0.679
Br 0.797 0.182 0.322
Cl 0.815 0.663 0.793
Ba 0.883 0.378 0.626
Sr 0.111 0.624 0.380
Sr 0.856 0.871 0.627
Sr 0.133 0.124 0.377
Cl 0.616 0.921 0.777
Cl 0.499 0.419 0.837
Br 0.199 0.572 0.825
Br 0.018 0.070 0.888
Br 0.502 0.322 0.534
Cl 0.542 0.863 0.031
Br 0.123 0.171 0.649
Br 0.160 0.667 0.134
Sr 0.217 0.375 0.955
Sr 0.463 0.607 0.703
Ba 0.214 0.890 0.968
Sr 0.454 0.108 0.702
Energy 31.85 meV per atom.

O11: a 7.839, b 9.388, c 14.203, α 89.6, β 89.9, γ 90.2
Br 0.181 0.912 0.586
Br 0.338 0.420 0.412
Cl 0.605 0.571 0.580
Br 0.877 0.080 0.417
Cl 0.991 0.348 0.581
Cl 0.498 0.845 0.402
Br 0.525 0.173 0.584
Br 0.970 0.669 0.419
Sr 0.743 0.389 0.423
Sr 0.225 0.586 0.587
Ba 0.748 0.870 0.584
Sr 0.273 0.092 0.410
Cl 0.142 0.921 0.251
Cl 0.368 0.438 0.084
Br 0.644 0.575 0.251
Cl 0.845 0.067 0.084
Br 0.018 0.338 0.239
Br 0.475 0.832 0.083
Br 0.535 0.173 0.250
Cl 0.977 0.672 0.084
Sr 0.745 0.389 0.081
Sr 0.245 0.619 0.239
Sr 0.759 0.890 0.249
Ba 0.235 0.126 0.085
Cl 0.137 0.933 0.917
Cl 0.336 0.417 0.750
Cl 0.657 0.578 0.921
Br 0.875 0.070 0.750
Br 0.023 0.332 0.926
Cl 0.492 0.838 0.771
Br 0.533 0.176 0.917
Cl 0.973 0.667 0.743
Ba 0.739 0.392 0.749
Ba 0.259 0.625 0.916
Sr 0.759 0.883 0.923
Sr 0.269 0.101 0.757
Energy 33.00 meV per atom.

O12: a 9.174, b 10.435, c 12.288, α 110.2, β 99.6, γ 103.3
Br 0.179 0.071 0.326
Cl 0.036 0.580 0.405
Cl 0.962 0.427 0.604
Cl 0.816 0.921 0.663
Br 0.450 0.672 0.485
Br 0.824 0.172 0.302
Cl 0.188 0.835 0.701
Br 0.545 0.332 0.519
Sr 0.793 0.613 0.536
Sr 0.198 0.386 0.464
Sr 0.783 0.117 0.541
Sr 0.214 0.876 0.459
Br 0.834 0.055 0.983
Br 0.707 0.573 0.045
Cl 0.632 0.432 0.280
Cl 0.492 0.943 0.354
Cl 0.129 0.673 0.162
Br 0.495 0.166 0.965
Cl 0.843 0.836 0.363
Br 0.217 0.330 0.191
Ba 0.466 0.632 0.206
Ba 0.879 0.386 0.137
Sr 0.455 0.116 0.209
Sr 0.878 0.887 0.135
Cl 0.506 0.065 0.649
Br 0.373 0.571 0.729
Cl 0.301 0.425 0.940
Cl 0.157 0.932 0.024
Br 0.786 0.669 0.803
Br 0.157 0.168 0.627
Cl 0.512 0.840 0.050
Br 0.869 0.317 0.840
Ba 0.125 0.622 0.879
Sr 0.530 0.365 0.787
Ba 0.119 0.108 0.870
Sr 0.543 0.880 0.777
Energy 34.01 meV per atom.

O13: a 9.190, b 9.365, c 12.269, α 91.2, β 81.2, γ 91.4
Br 0.341 0.079 0.781
Br 0.316 0.553 0.027
Cl 0.683 0.428 0.960
Cl 0.664 0.944 0.199
Br 0.272 0.655 0.754
Br 0.407 0.177 0.071
Cl 0.586 0.842 0.926
Br 0.735 0.338 0.245
Ba 0.580 0.630 0.159
Sr 0.441 0.379 0.824
Sr 0.752 0.121 0.001
Ba 0.244 0.884 0.994
Cl 0.012 0.080 0.131
Cl 0.996 0.567 0.375
Cl 0.342 0.437 0.298
Br 0.302 0.915 0.537
Br 0.941 0.664 0.094
Cl 0.076 0.172 0.409
Br 0.276 0.827 0.251
Cl 0.419 0.352 0.569
Sr 0.251 0.595 0.501
Sr 0.086 0.377 0.178
Ba 0.423 0.128 0.339
Ba 0.921 0.885 0.334
Br 0.685 0.087 0.484
Cl 0.666 0.574 0.708
Cl 0.010 0.417 0.628
Br 0.968 0.912 0.863
Br 0.604 0.681 0.431
Cl 0.729 0.161 0.759
Cl 0.912 0.837 0.591
Br 0.056 0.315 0.907
Sr 0.922 0.588 0.831
Sr 0.752 0.408 0.502
Sr 0.053 0.107 0.662
Sr 0.590 0.879 0.677
Energy 35.56 meV per atom.

O14: a 9.167, b 10.514, c 12.263, α 109.9, β 98.8, γ 103.8
Cl 0.165 0.074 0.323
Br 0.064 0.589 0.398
Br 0.971 0.439 0.600
Cl 0.837 0.929 0.678
Cl 0.480 0.663 0.495
Cl 0.798 0.151 0.284
Cl 0.179 0.834 0.704
Br 0.544 0.332 0.521
Sr 0.792 0.626 0.540
Sr 0.228 0.389 0.467
Ba 0.780 0.122 0.544
Sr 0.206 0.908 0.474
Br 0.859 0.064 0.984
Cl 0.697 0.572 0.051
Cl 0.638 0.428 0.286
Br 0.465 0.929 0.348
Br 0.108 0.669 0.133
Cl 0.489 0.162 0.975
Br 0.837 0.825 0.366
Br 0.220 0.323 0.195
Ba 0.460 0.614 0.209
Ba 0.864 0.378 0.127
Sr 0.450 0.119 0.203
Sr 0.884 0.881 0.130
Cl 0.498 0.078 0.663
Cl 0.365 0.565 0.727
Br 0.284 0.415 0.935
Cl 0.159 0.926 0.013
Cl 0.790 0.663 0.803
Br 0.159 0.178 0.634
Br 0.507 0.827 0.037
Br 0.863 0.335 0.842
Sr 0.122 0.624 0.869
Sr 0.547 0.397 0.796
Sr 0.137 0.094 0.867
Ba 0.545 0.873 0.783
Energy 38.40 meV per atom.

## Every temperature

Canonical Monte Carlo (mchammer), cooling 16 boxes of 6×6×4 cells with 1728 shared sites, for about 135 kept sweeps at each temperature. Energies are from the lowest ordering in DFT, and ± is the standard error over the boxes. Vibrations are left out. The random limit has 44.06 meV per atom (± 1.05 over refits, for its height over the lowest ordering's fitted energy), and an entropy of 0.6743 k per atom, from which the rest is integrated. Its error grows on cooling, and can take it below zero
| T (K) | Energy (meV/atom) | Heat capacity (k per shared site) | Entropy (k/atom) | Free energy (meV/atom) |
| --- | --- | --- | --- | --- |
| 40000 | 43.53 ± 0.04 | 0.000 ± 0.000 | 0.6742 | −2280.36 |
| 16000 | 42.53 ± 0.03 | 0.001 ± 0.000 | 0.6737 | −886.33 |
| 9000 | 41.12 ± 0.04 | 0.004 ± 0.000 | 0.6723 | −480.26 |
| 6000 | 39.60 ± 0.03 | 0.009 ± 0.000 | 0.6698 | −306.72 |
| 4000 | 37.13 ± 0.04 | 0.020 ± 0.001 | 0.6639 | −191.69 |
| 3000 | 34.74 ± 0.04 | 0.036 ± 0.001 | 0.6557 | −134.78 |
| 2400 | 32.34 ± 0.04 | 0.056 ± 0.002 | 0.6453 | −101.12 |
| 2000 | 29.93 ± 0.04 | 0.080 ± 0.002 | 0.6325 | −79.08 |
| 1700 | 27.40 ± 0.04 | 0.114 ± 0.005 | 0.6165 | −62.92 |
| 1450 | 24.66 ± 0.04 | 0.148 ± 0.006 | 0.5962 | −49.84 |
| 1200 | 20.93 ± 0.05 | 0.188 ± 0.008 | 0.5633 | −37.31 |
| 1050 | 18.14 ± 0.04 | 0.231 ± 0.012 | 0.5343 | −30.21 |
| 900 | 14.90 ± 0.03 | 0.265 ± 0.011 | 0.4956 | −23.53 |
| 856 | 13.80 ± 0.02 | 0.280 ± 0.007 | 0.4810 | −21.68 |
| 823 | 13.00 ± 0.02 | 0.286 ± 0.009 | 0.4699 | −20.33 |
| 780 | 11.87 ± 0.03 | 0.301 ± 0.009 | 0.4535 | −18.62 |
| 757 | 11.32 ± 0.03 | 0.298 ± 0.007 | 0.4452 | −17.72 |
| 724 | 10.42 ± 0.01 | 0.295 ± 0.007 | 0.4312 | −16.48 |
| 680 | 9.25 ± 0.01 | 0.307 ± 0.006 | 0.4117 | −14.88 |
| 659 | 8.69 ± 0.02 | 0.304 ± 0.009 | 0.4020 | −14.14 |
| 626 | 7.81 ± 0.02 | 0.295 ± 0.009 | 0.3862 | −13.02 |
| 600 | 7.09 ± 0.02 | 0.309 ± 0.008 | 0.3726 | −12.17 |
| 560 | 6.05 ± 0.02 | 0.291 ± 0.014 | 0.3516 | −10.92 |
| 520 | 5.07 ± 0.02 | 0.270 ± 0.016 | 0.3306 | −9.74 |
| 450 | 3.53 ± 0.03 | 0.215 ± 0.012 | 0.2935 | −7.85 |
| 390 | 2.39 ± 0.05 | 0.150 ± 0.016 | 0.2619 | −6.41 |
| 340 | 1.77 ± 0.04 | 0.082 ± 0.009 | 0.2422 | −5.32 |
| 300 | 1.36 ± 0.04 | 0.059 ± 0.007 | 0.2271 | −4.51 |
| 260 | 1.01 ± 0.03 | 0.042 ± 0.007 | 0.2126 | −3.75 |
| 225 | 0.81 ± 0.03 | 0.036 ± 0.004 | 0.2030 | −3.13 |
| 195 | 0.67 ± 0.02 | 0.048 ± 0.004 | 0.1953 | −2.61 |
| 170 | 0.54 ± 0.01 | 0.059 ± 0.003 | 0.1866 | −2.20 |
| 145 | 0.36 ± 0.01 | 0.078 ± 0.003 | 0.1736 | −1.81 |
| 125 | 0.21 ± 0.01 | 0.101 ± 0.004 | 0.1606 | −1.52 |
| 105 | 0.01 ± 0.01 | 0.102 ± 0.004 | 0.1404 | −1.26 |
| 90 | −0.12 ± 0.01 | 0.093 ± 0.005 | 0.1244 | −1.09 |
| 75 | −0.23 ± 0.01 | 0.086 ± 0.006 | 0.1090 | −0.94 |
| 62 | −0.32 ± 0.01 | 0.063 ± 0.005 | 0.0942 | −0.82 |
| 50 | −0.39 ± 0.01 | 0.077 ± 0.005 | 0.0780 | −0.73 |
| 40 | −0.48 ± 0.01 | 0.078 ± 0.007 | 0.0566 | −0.67 |

Order of Cl/Br in those boxes. α is the Warren–Cowley parameter of a shell, with its number of neighbours: negative where unlike neighbours are commoner than by chance. The strongest wave's share of the occupations' variance, and the correlation beyond a quarter of the box along each axis (a root mean square), are near 0 without long-range order. Both leave out the order that comes from each element's preference for kinds of site, which the next table has, so they are also 0 in a crystal that is fully ordered in that way
| T (K) | α at 3.63 Å (6) | α at 3.93 Å (2) | α at 4.21 Å (1) | α at 4.72 Å (2) | α at 5.09 Å (1) | Strongest wave | Far along a | Far along b | Far along c |
| --- | --- | --- | --- | --- | --- | --- | --- | --- | --- |
| 40000 | 0.001 | −0.003 | 0.003 | 0.002 | 0.002 | 0.028 | 0.03 | 0.03 | 0.03 |
| 16000 | 0.000 | −0.001 | 0.000 | 0.002 | 0.008 | 0.028 | 0.03 | 0.03 | 0.03 |
| 9000 | −0.003 | 0.007 | 0.008 | 0.004 | 0.011 | 0.028 | 0.03 | 0.03 | 0.03 |
| 6000 | −0.009 | 0.006 | 0.018 | 0.012 | 0.018 | 0.028 | 0.03 | 0.03 | 0.03 |
| 4000 | −0.020 | 0.007 | 0.032 | 0.028 | 0.039 | 0.027 | 0.03 | 0.03 | 0.03 |
| 3000 | −0.034 | 0.010 | 0.057 | 0.048 | 0.065 | 0.026 | 0.03 | 0.03 | 0.03 |
| 2400 | −0.052 | 0.010 | 0.084 | 0.080 | 0.092 | 0.026 | 0.03 | 0.03 | 0.03 |
| 2000 | −0.073 | 0.015 | 0.121 | 0.114 | 0.135 | 0.024 | 0.03 | 0.03 | 0.03 |
| 1700 | −0.103 | 0.015 | 0.167 | 0.158 | 0.183 | 0.024 | 0.03 | 0.03 | 0.03 |
| 1450 | −0.141 | 0.013 | 0.220 | 0.214 | 0.234 | 0.022 | 0.02 | 0.03 | 0.02 |
| 1200 | −0.200 | 0.015 | 0.303 | 0.300 | 0.320 | 0.020 | 0.02 | 0.02 | 0.02 |
| 1050 | −0.249 | 0.013 | 0.378 | 0.376 | 0.393 | 0.018 | 0.02 | 0.02 | 0.02 |
| 900 | −0.313 | 0.012 | 0.475 | 0.469 | 0.485 | 0.015 | 0.02 | 0.02 | 0.02 |
| 856 | −0.337 | 0.011 | 0.507 | 0.506 | 0.519 | 0.014 | 0.02 | 0.02 | 0.02 |
| 823 | −0.353 | 0.010 | 0.535 | 0.532 | 0.543 | 0.013 | 0.01 | 0.02 | 0.01 |
| 780 | −0.379 | 0.009 | 0.573 | 0.569 | 0.580 | 0.012 | 0.01 | 0.01 | 0.01 |
| 757 | −0.392 | 0.008 | 0.591 | 0.588 | 0.599 | 0.012 | 0.01 | 0.01 | 0.01 |
| 724 | −0.414 | 0.007 | 0.624 | 0.621 | 0.630 | 0.011 | 0.01 | 0.01 | 0.01 |
| 680 | −0.442 | 0.006 | 0.665 | 0.663 | 0.670 | 0.009 | 0.01 | 0.01 | 0.01 |
| 659 | −0.456 | 0.006 | 0.686 | 0.684 | 0.691 | 0.009 | 0.01 | 0.01 | 0.01 |
| 626 | −0.478 | 0.005 | 0.718 | 0.717 | 0.723 | 0.008 | 0.01 | 0.01 | 0.01 |
| 600 | −0.496 | 0.004 | 0.745 | 0.743 | 0.748 | 0.007 | 0.01 | 0.01 | 0.01 |
| 560 | −0.523 | 0.004 | 0.786 | 0.784 | 0.788 | 0.006 | 0.01 | 0.01 | 0.01 |
| 520 | −0.549 | 0.002 | 0.824 | 0.824 | 0.826 | 0.005 | 0.01 | 0.01 | 0.01 |
| 450 | −0.592 | 0.001 | 0.888 | 0.887 | 0.889 | 0.003 | 0.00 | 0.00 | 0.00 |
| 390 | −0.623 | 0.000 | 0.935 | 0.935 | 0.935 | 0.002 | 0.00 | 0.00 | 0.00 |
| 340 | −0.640 | 0.000 | 0.960 | 0.960 | 0.960 | 0.001 | 0.00 | 0.00 | 0.00 |
| 300 | −0.651 | 0.000 | 0.976 | 0.976 | 0.976 | 0.001 | 0.00 | 0.00 | 0.00 |
| 260 | −0.659 | 0.000 | 0.989 | 0.989 | 0.989 | 0.000 | 0.00 | 0.00 | 0.00 |
| 225 | −0.663 | 0.000 | 0.995 | 0.995 | 0.995 | 0.000 | 0.00 | 0.00 | 0.00 |
| 195 | −0.664 | 0.000 | 0.997 | 0.997 | 0.997 | 0.000 | 0.00 | 0.00 | 0.00 |
| 170 | −0.665 | 0.000 | 0.998 | 0.998 | 0.998 | 0.000 | 0.00 | 0.00 | 0.00 |
| 145 | −0.666 | 0.000 | 0.999 | 0.999 | 0.999 | 0.000 | 0.00 | 0.00 | 0.00 |
| 125 | −0.666 | 0.000 | 0.999 | 0.999 | 0.999 | 0.000 | 0.00 | 0.00 | 0.00 |
| 105 | −0.666 | 0.000 | 1.000 | 1.000 | 1.000 | 0.000 | 0.00 | 0.00 | 0.00 |
| 90 | −0.666 | 0.000 | 1.000 | 1.000 | 1.000 | 0.000 | 0.00 | 0.00 | 0.00 |
| 75 | −0.666 | 0.000 | 1.000 | 1.000 | 1.000 | 0.000 | 0.00 | 0.00 | 0.00 |
| 62 | −0.666 | 0.000 | 1.000 | 1.000 | 1.000 | 0.000 | 0.00 | 0.00 | 0.00 |
| 50 | −0.666 | 0.000 | 1.000 | 1.000 | 1.000 | 0.000 | 0.00 | 0.00 | 0.00 |
| 40 | −0.666 | 0.000 | 1.000 | 1.000 | 1.000 | 0.000 | 0.00 | 0.00 | 0.00 |

Order of Sr/Ba in those boxes. α is the Warren–Cowley parameter of a shell, with its number of neighbours: negative where unlike neighbours are commoner than by chance. The strongest wave's share of the occupations' variance, and the correlation beyond a quarter of the box along each axis (a root mean square), are near 0 without long-range order. Both leave out the order that comes from each element's preference for kinds of site, which the next table has, so they are also 0 in a crystal that is fully ordered in that way
| T (K) | α at 4.67 Å (1) | α at 4.72 Å (1) | α at 4.72 Å (2) | α at 4.96 Å (1) | α at 4.96 Å (1) | Strongest wave | Far along a | Far along b | Far along c |
| --- | --- | --- | --- | --- | --- | --- | --- | --- | --- |
| 40000 | 0.001 | −0.005 | −0.004 | −0.001 | 0.007 | 0.036 | 0.04 | 0.04 | 0.05 |
| 16000 | −0.001 | −0.003 | −0.003 | 0.006 | 0.001 | 0.036 | 0.05 | 0.04 | 0.04 |
| 9000 | −0.015 | −0.003 | −0.006 | −0.004 | 0.008 | 0.036 | 0.04 | 0.05 | 0.05 |
| 6000 | −0.007 | −0.015 | −0.008 | −0.001 | −0.004 | 0.035 | 0.05 | 0.05 | 0.05 |
| 4000 | −0.012 | −0.014 | −0.006 | 0.006 | −0.001 | 0.036 | 0.05 | 0.05 | 0.05 |
| 3000 | −0.016 | −0.016 | −0.010 | 0.002 | 0.006 | 0.035 | 0.05 | 0.04 | 0.04 |
| 2400 | −0.022 | −0.015 | −0.012 | 0.014 | 0.004 | 0.036 | 0.04 | 0.05 | 0.04 |
| 2000 | −0.024 | −0.021 | −0.018 | 0.007 | 0.007 | 0.036 | 0.04 | 0.05 | 0.05 |
| 1700 | −0.025 | −0.027 | −0.017 | 0.013 | 0.019 | 0.035 | 0.05 | 0.04 | 0.04 |
| 1450 | −0.034 | −0.030 | −0.024 | 0.014 | 0.013 | 0.036 | 0.05 | 0.05 | 0.05 |
| 1200 | −0.037 | −0.032 | −0.023 | 0.014 | 0.019 | 0.036 | 0.05 | 0.04 | 0.05 |
| 1050 | −0.041 | −0.041 | −0.028 | 0.017 | 0.027 | 0.036 | 0.05 | 0.05 | 0.04 |
| 900 | −0.052 | −0.052 | −0.037 | 0.017 | 0.027 | 0.036 | 0.05 | 0.05 | 0.05 |
| 856 | −0.050 | −0.048 | −0.035 | 0.022 | 0.023 | 0.036 | 0.05 | 0.05 | 0.05 |
| 823 | −0.053 | −0.049 | −0.037 | 0.019 | 0.026 | 0.036 | 0.05 | 0.04 | 0.04 |
| 780 | −0.058 | −0.056 | −0.042 | 0.021 | 0.036 | 0.036 | 0.05 | 0.04 | 0.04 |
| 757 | −0.061 | −0.053 | −0.040 | 0.021 | 0.035 | 0.036 | 0.05 | 0.05 | 0.05 |
| 724 | −0.064 | −0.055 | −0.042 | 0.023 | 0.032 | 0.036 | 0.05 | 0.05 | 0.04 |
| 680 | −0.066 | −0.063 | −0.044 | 0.028 | 0.035 | 0.037 | 0.04 | 0.05 | 0.05 |
| 659 | −0.067 | −0.065 | −0.046 | 0.025 | 0.038 | 0.037 | 0.04 | 0.05 | 0.04 |
| 626 | −0.067 | −0.070 | −0.047 | 0.025 | 0.040 | 0.037 | 0.05 | 0.05 | 0.05 |
| 600 | −0.072 | −0.073 | −0.052 | 0.030 | 0.037 | 0.037 | 0.04 | 0.05 | 0.05 |
| 560 | −0.076 | −0.077 | −0.054 | 0.032 | 0.042 | 0.037 | 0.05 | 0.05 | 0.05 |
| 520 | −0.085 | −0.081 | −0.060 | 0.035 | 0.044 | 0.037 | 0.05 | 0.05 | 0.05 |
| 450 | −0.088 | −0.098 | −0.069 | 0.041 | 0.052 | 0.037 | 0.05 | 0.05 | 0.05 |
| 390 | −0.114 | −0.111 | −0.077 | 0.040 | 0.059 | 0.038 | 0.05 | 0.05 | 0.05 |
| 340 | −0.119 | −0.135 | −0.088 | 0.050 | 0.069 | 0.039 | 0.05 | 0.05 | 0.05 |
| 300 | −0.142 | −0.149 | −0.111 | 0.061 | 0.067 | 0.040 | 0.05 | 0.05 | 0.05 |
| 260 | −0.165 | −0.173 | −0.129 | 0.061 | 0.076 | 0.042 | 0.05 | 0.05 | 0.05 |
| 225 | −0.178 | −0.202 | −0.147 | 0.070 | 0.084 | 0.045 | 0.05 | 0.06 | 0.05 |
| 195 | −0.218 | −0.238 | −0.180 | 0.073 | 0.084 | 0.051 | 0.05 | 0.07 | 0.05 |
| 170 | −0.254 | −0.279 | −0.219 | 0.076 | 0.090 | 0.058 | 0.06 | 0.09 | 0.06 |
| 145 | −0.300 | −0.335 | −0.273 | 0.081 | 0.086 | 0.075 | 0.07 | 0.13 | 0.06 |
| 125 | −0.349 | −0.381 | −0.328 | 0.089 | 0.078 | 0.100 | 0.10 | 0.19 | 0.07 |
| 105 | −0.408 | −0.438 | −0.397 | 0.088 | 0.070 | 0.150 | 0.16 | 0.30 | 0.10 |
| 90 | −0.452 | −0.469 | −0.443 | 0.096 | 0.062 | 0.203 | 0.24 | 0.38 | 0.13 |
| 75 | −0.477 | −0.489 | −0.472 | 0.099 | 0.069 | 0.231 | 0.31 | 0.45 | 0.17 |
| 62 | −0.492 | −0.496 | −0.489 | 0.107 | 0.080 | 0.278 | 0.37 | 0.51 | 0.20 |
| 50 | −0.498 | −0.499 | −0.496 | 0.113 | 0.106 | 0.275 | 0.38 | 0.57 | 0.17 |
| 40 | −0.500 | −0.500 | −0.499 | 0.106 | 0.143 | 0.272 | 0.38 | 0.65 | 0.15 |

The three sizes side by side, as 3×4×2 / 3×6×3 / 6×6×4 cells, with about 2667 / 523 / 135 kept sweeps at each temperature. A larger box whose energy stays above a smaller one's may have fallen out of equilibrium, and its entropy is then too high
| T (K) | Energy (meV/atom) | Heat capacity (k per shared site) | Strongest wave of Cl/Br |
| --- | --- | --- | --- |
| 40000 | 43.52 / 43.61 / 43.53 | 0.00 / 0.00 / 0.00 | 0.14 / 0.07 / 0.03 |
| 16000 | 42.50 / 42.51 / 42.53 | 0.00 / 0.00 / 0.00 | 0.13 / 0.07 / 0.03 |
| 9000 | 41.08 / 41.11 / 41.12 | 0.00 / 0.00 / 0.00 | 0.13 / 0.07 / 0.03 |
| 6000 | 39.49 / 39.54 / 39.60 | 0.01 / 0.01 / 0.01 | 0.13 / 0.07 / 0.03 |
| 4000 | 37.21 / 37.17 / 37.13 | 0.02 / 0.02 / 0.02 | 0.13 / 0.07 / 0.03 |
| 3000 | 34.69 / 34.72 / 34.74 | 0.04 / 0.04 / 0.04 | 0.13 / 0.06 / 0.03 |
| 2400 | 32.23 / 32.38 / 32.34 | 0.06 / 0.06 / 0.06 | 0.12 / 0.06 / 0.03 |
| 2000 | 29.93 / 29.90 / 29.93 | 0.09 / 0.08 / 0.08 | 0.12 / 0.06 / 0.02 |
| 1700 | 27.34 / 27.38 / 27.40 | 0.12 / 0.11 / 0.11 | 0.11 / 0.06 / 0.02 |
| 1450 | 24.45 / 24.59 / 24.66 | 0.15 / 0.15 / 0.15 | 0.10 / 0.05 / 0.02 |
| 1200 | 20.74 / 20.88 / 20.93 | 0.20 / 0.20 / 0.19 | 0.09 / 0.05 / 0.02 |
| 1050 | 18.03 / 18.06 / 18.14 | 0.23 / 0.23 / 0.23 | 0.08 / 0.04 / 0.02 |
| 900 | 14.73 / 14.80 / 14.90 | 0.27 / 0.27 / 0.27 | 0.07 / 0.04 / 0.01 |
| 856 | 13.67 / 13.75 / 13.80 | 0.29 / 0.28 / 0.28 | 0.07 / 0.03 / 0.01 |
| 823 | 12.82 / 12.96 / 13.00 | 0.30 / 0.29 / 0.29 | 0.06 / 0.03 / 0.01 |
| 780 | 11.78 / 11.78 / 11.87 | 0.30 / 0.30 / 0.30 | 0.06 / 0.03 / 0.01 |
| 757 | 11.12 / 11.19 / 11.32 | 0.30 / 0.30 / 0.30 | 0.05 / 0.03 / 0.01 |
| 724 | 10.24 / 10.36 / 10.42 | 0.30 / 0.31 / 0.29 | 0.05 / 0.03 / 0.01 |
| 680 | 9.15 / 9.20 / 9.25 | 0.32 / 0.32 / 0.31 | 0.04 / 0.02 / 0.01 |
| 659 | 8.49 / 8.59 / 8.69 | 0.30 / 0.31 / 0.30 | 0.04 / 0.02 / 0.01 |
| 626 | 7.58 / 7.75 / 7.81 | 0.31 / 0.30 / 0.29 | 0.04 / 0.02 / 0.01 |
| 600 | 6.92 / 7.06 / 7.09 | 0.30 / 0.30 / 0.31 | 0.03 / 0.02 / 0.01 |
| 560 | 5.87 / 5.97 / 6.05 | 0.29 / 0.29 / 0.29 | 0.03 / 0.01 / 0.01 |
| 520 | 4.88 / 4.93 / 5.07 | 0.28 / 0.27 / 0.27 | 0.02 / 0.01 / 0.00 |
| 450 | 3.21 / 3.44 / 3.53 | 0.25 / 0.22 / 0.21 | 0.01 / 0.01 / 0.00 |
| 390 | 2.17 / 2.38 / 2.39 | 0.19 / 0.19 / 0.15 | 0.01 / 0.00 / 0.00 |
| 340 | 1.40 / 1.62 / 1.77 | 0.13 / 0.12 / 0.08 | 0.00 / 0.00 / 0.00 |
| 300 | 1.04 / 1.13 / 1.36 | 0.09 / 0.09 / 0.06 | 0.00 / 0.00 / 0.00 |
| 260 | 0.80 / 0.95 / 1.01 | 0.04 / 0.06 / 0.04 | 0.00 / 0.00 / 0.00 |
| 225 | 0.69 / 0.71 / 0.81 | 0.04 / 0.04 / 0.04 | 0.00 / 0.00 / 0.00 |
| 195 | 0.58 / 0.62 / 0.67 | 0.05 / 0.06 / 0.05 | 0.00 / 0.00 / 0.00 |
| 170 | 0.45 / 0.48 / 0.54 | 0.07 / 0.06 / 0.06 | 0.00 / 0.00 / 0.00 |
| 145 | 0.30 / 0.34 / 0.36 | 0.09 / 0.08 / 0.08 | 0.00 / 0.00 / 0.00 |
| 125 | 0.12 / 0.16 / 0.21 | 0.10 / 0.11 / 0.10 | 0.00 / 0.00 / 0.00 |
| 105 | −0.05 / −0.02 / 0.01 | 0.10 / 0.11 / 0.10 | 0.00 / 0.00 / 0.00 |
| 90 | −0.16 / −0.15 / −0.12 | 0.08 / 0.09 / 0.09 | 0.00 / 0.00 / 0.00 |
| 75 | −0.26 / −0.25 / −0.23 | 0.07 / 0.07 / 0.09 | 0.00 / 0.00 / 0.00 |
| 62 | −0.33 / −0.33 / −0.32 | 0.07 / 0.07 / 0.06 | 0.00 / 0.00 / 0.00 |
| 50 | −0.41 / −0.40 / −0.39 | 0.07 / 0.09 / 0.08 | 0.00 / 0.00 / 0.00 |
| 40 | −0.46 / −0.51 / −0.48 | 0.07 / 0.11 / 0.08 | 0.00 / 0.00 / 0.00 |
